# A swap for S3: MnSnN6O18

Its self-consistent runs, the preliminary ones and those for corrections included. Energies and band edges depend on the cutoff and k-points, and different programs and functionals share no zero. A gap that is reported also takes in k-points off these meshes
| Program | Functional | Cutoff (eV) | Cell | Å³/atom | k-points | Energy (eV) | Band edges on its mesh (eV) | Pressure (GPa) | Largest force (eV/Å) |
| --- | --- | --- | --- | --- | --- | --- | --- | --- | --- |
| Our DFT code | r2scan+rvv10 (spin) | 500 | Mn1Sn1N6O18 | 12.692 | 19 | −22443.26699 | 2.8739 5.1715 | −0.118 | 0.0700 |
| Our DFT code | r2scan+rvv10 (spin) | 500 | Mn1Sn1N6O18 | 12.670 | 19 | −22443.26787 | 2.8957 5.1874 | 0.007 | 0.0091 |
| Our DFT code | r2scan+rvv10 (spin) | 500 | Mn1Sn1N6O18 | 12.670 | 71 | −22443.26792 | 2.9051 5.1953 | 0.007 | 0.0091 |
| Our DFT code | r2scan+rvv10 (spin) | 500 | Sn4Mn4N24O72 | 12.670 | 6 | −89771.24408 | 3.0824 3.5615 | −0.136 | 0.0173 |
| Our DFT code | r2scan+rvv10 (spin) | 500 | Sn4Mn4N24O72 | 12.670 | 6 | −89771.15293 | 3.0500 3.5557 | −0.140 | 0.3491 |
| Our DFT code | r2scan+rvv10 (spin) | 500 | Sn4Mn4N24O72 | 12.670 | 6 | −89771.33282 | 3.2965 3.7392 | 0.096 | 0.0136 |
| Our DFT code | r2scan+rvv10 (spin) | 500 | Sn4Mn4N24O72 | 12.670 | 6 | −89771.28090 |  | 0.090 | 0.2775 |
| Our DFT code | r2scan+rvv10 (spin) | 500 | Mn1Sn1N6O18 | 12.670 | 37 | −22443.26787 | 2.9063 5.1955 | 0.007 | 0.0091 |
| Our DFT code | r2scan+rvv10 (spin) | 500 | Mn1Sn1N6O18 | 12.670 | 71 | −22443.26792 | 2.9051 5.1953 |  |  |
| Our DFT code | r2scan+rvv10 (spin) | 500 | Mn1Sn1N6O18 | 12.670 | 18 | −22443.26785 | 2.9063 5.1874 | 0.007 | 0.0091 |
| Our DFT code | r2scan+rvv10 (spin) | 500 | Sn4Mn4N24O72 | 12.670 | 10 | −89771.33347 | 3.2848 3.7234 | 0.096 | 0.0150 |
| Our DFT code | r2scan+rvv10 (spin) | 500 | Sn4Mn4N24O72 | 12.670 | 10 | −89771.24563 | 3.0861 3.5616 | −0.136 | 0.0196 |
| Our DFT code | r2scan+rvv10 (spin) | 500 | Mn4Sn4N24O72 | 12.670 | 6 | −89773.06917 | 2.9077 5.1881 | 0.006 | 0.0230 |
| Our DFT code | r2scan+rvv10 (spin) | 500 | Mn4Sn4N24O72 | 12.670 | 10 | −89773.06925 | 2.9077 5.1959 | 0.006 | 0.0230 |
